# Excerpts of the magnetic runs: La2CeZn3Pb3Br21 (part 1 of 2)

The nominal charges in La2CeZn3Pb3Br21 are La +3, Ce +3, Zn +2, Pb +2 and Br -1.

Starting structure, polymorph F2 (state S5), as r²SCAN+rVV10 relaxed it
atoms  volume (Å³ an atom)
60     29.658

Our DFT code, linear response in r²SCAN+U, polymorph F2, in a first state, with U in = Ce 4.0 eV, cell repeated 1×1×1
Crystal: 60 atoms, lattice volume = 1779.506 Å³
The response gave no U.

Mean energy of the shell's filled levels (eV), polymorph F2, and the U at which r²SCAN+U meets HSE06: U in + (HSE06 − at U in) / (at U in + 1 − at U in)
element  measured from                       HSE06  at U in  at U in + 1  U (eV)
Ce       the mean of the filled Br p levels  1.232  0.34     -0.188       2.31

Our DFT code, linear response in r²SCAN+U, polymorph F2, in the lowest state of the search below, with U in = Ce 2.31 eV, cell repeated 1×1×1
Crystal: 60 atoms, lattice volume = 1779.506 Å³
The response gave no U.

Mean energy of the shell's filled levels (eV), polymorph F2, and the U at which r²SCAN+U meets HSE06: U in + (HSE06 − at U in) / (at U in + 1 − at U in)
element  measured from                       HSE06  at U in  at U in + 1  U (eV)
Ce       the mean of the filled Br p levels  1.232  1.227    0.697        2.3

U by element, polymorph F2. The U used comes from the state before the last search, as the mean over that element's sites, and the last column is how far it moves when recalculated in that search's lowest state
element  U used (eV)  from              change (eV)
Ce       2.31         matched to HSE06  -0.01

Occupation-matrix control in r²SCAN+U, polymorph F2, Ce with 1 electrons: 11 of 11 starts converged (its two orbital bases give 11 distinct high-spin fillings), and the lowest 10 are listed.
  
start                above lowest (eV an ion)  gap (eV)  moments (μB)
↑ y(3x2-y2), ↓ none  0.0000                    3.10      Ce +0.99,+0.99
↑ xz2, ↓ none        0.0000                    3.10      Ce +0.99,+0.99
↑ y3, ↓ none         0.0000                    3.10      Ce +0.99,+0.99
↑ z3, ↓ none         0.0000                    3.10      Ce +0.99,+0.99
↑ x3, ↓ none         0.0012                    3.10      Ce +0.99,+0.99
↑ x(y2-z2), ↓ none   0.0025                    3.09      Ce +0.99,+0.99
↑ xyz, ↓ none        0.0042                    3.10      Ce +1.00,+1.00
↑ yz2, ↓ none        0.0125                    3.07      Ce +0.99,+0.99
↑ y(z2-x2), ↓ none   0.0127                    3.07      Ce +0.99,+0.99
↑ z(x2-y2), ↓ none   0.0141                    3.07      Ce +0.99,+0.99

The routes to the ground state at that U, polymorph F2. Each is named for its start, which the run is free to leave. The fillings tried have the nominal charge's count of electrons, or one within an electron of it. Where none of them beat the state that the search began with, an element's lowest filling is that state's
route                          E (eV)         gap (eV)  moments (μB)
lowest of all                  -247106.93837  3.097     Ce +0.99,+0.99
each element's lowest filling  -247106.93837  3.098     Ce +0.99,+0.99
Our code's search              -247106.93837  3.097     Ce +0.99,+0.99
U-ramping                      not converged            none

Unlike fillings after relaxation of the cell and atoms in r²SCAN+U+D4, polymorph F2. The spin orders are calculated on filling 1
state      atoms  volume (Å³ an atom)  space group  E (eV)         gap (eV)  moments (μB)
filling 1  60     30.194               P1           -247113.19131  3.03      Ce +1.00,+1.00
filling 2  60     30.195               P1           -247113.19132  3.035     Ce +1.00,-1.00

The same in HSE06+D4, polymorph F2
state      E (eV)         gap (eV)  moments (μB)
filling 2  -246622.09617  4.147     Ce +0.99,-0.99
filling 1  -246622.09639  4.125     Ce +0.99,+0.99

The primitive cell to which the supercells and wavevectors below refer, and its spins, polymorph F2
a =  12.4024  -0.0032  -0.0487  (Å; length 12.402)
b =  -4.4988  12.0785  -0.0090  (Å; length 12.889)
c =  -4.4842  -1.7838  12.1161  (Å; length 13.042)
element  fractional position   moment (μB)
Ce       0.0139 0.8622 0.4929  +0.99
Ce       0.0140 0.0289 0.9929  +0.99

Collinear spin orders in r²SCAN+U, polymorph F2, with the occupation matrices held (which in tests changed such energies by up to about a third): the lowest 14 of 22, each against parallel spins in its own supercell (rows of the matrix on the primitive cell)
supercell    spins  above parallel (meV a primitive cell)  gap (eV)
200/010/001  uudd   -0.002                                 3.04
101/011/002  uddu   -0.001                                 3.04
101/011/002  uudd   -0.001                                 3.03
200/010/001  uddu   -0.001                                 3.04
110/020/001  uddu   -0.001                                 3.04
200/010/001  uuud   -0.001                                 3.04
100/020/001  uddu   -0.000                                 3.04
101/011/002  uuud   -0.000                                 3.03
101/010/002  uudd   -0.000                                 3.06
100/011/002  uddu   -0.000                                 3.04
101/010/002  uddu   0.000                                  3.06
110/020/001  uuud   0.001                                  3.04
100/020/001  uuud   0.001                                  3.04
100/011/002  uudd   0.001                                  3.04

The order that is called the lowest from here on, polymorph F2
uu in 100/010/001
It lies 0.002 meV a primitive cell above uudd in 200/010/001, and is taken because a near-tie goes to the earlier supercell in a fixed list, and to parallel spins.

Heisenberg fit, E = −Σ J s·s′ over pairs of unit spins within 13.21 Å, polymorph F2: 22 orders, rms energy 0.001 meV, rms miss of an order that is left out 0.001 meV
pair   distance (Å)  pairs a cell  J (meV)         error (meV)
Ce–Ce  6.85–6.85     1             0.001           0.000
Ce–Ce  6.88–6.88     1             0.000           0.000
Ce–Ce  11.22–11.22   1             not determined
Ce–Ce  12.40–12.40   2             -0.000          0.000
Ce–Ce  12.52–12.52   1             not determined
Ce–Ce  12.61–12.61   1             not determined
Ce–Ce  12.70–12.70   1             not determined
Ce–Ce  12.79–12.79   1             not determined
Ce–Ce  12.89–12.89   2             -0.000          0.000
Ce–Ce  13.04–13.04   2             0.000           0.000




No Monte Carlo for polymorph F2, as the fit doesn't determine the couplings: the orders' rms energy is under a tenth of a meV
range of the orders' energies, a spin, over k_B (K): 0.0317

The lowest order after its own relaxation in r²SCAN+U+D4, polymorph F2
state         atoms  volume (Å³ an atom)  space group  E (eV)         gap (eV)  moments (μB)
lowest order  60     30.194               P1           -247113.19129  3.031     Ce +1.00,+1.00



Our DFT code, the run with spin–orbit coupling, polymorph F2. Fully relativistic potentials give this energy a zero of its own.
  R²SCAN+U gives a shell that isn't half full too little orbital moment, in an f shell by several times, so its orbital and total
  moments here are unreliable
Magnetization: |M| = 0.0000 μB,  M = (-0.0000, -0.0000, +0.0000) μB
E sigma→0 (E₀):  -246662.412962 eV
--- Hubbard shell moments (per corrected site; Tr N in electrons; μ in μ_B) ---
  shell 0 (Ce): Tr N=1.1516  μ_S=(-1.0010, +0.0002, +0.0001)  μ_L=(+0.1967, -0.0025, +0.0013)  μ=(-0.8043, -0.0023, +0.0014)
  shell 1 (Ce): Tr N=1.1517  μ_S=(+1.0010, -0.0002, -0.0001)  μ_L=(-0.1966, +0.0024, -0.0013)  μ=(+0.8044, +0.0022, -0.0014)

Our DFT code, high-frequency dielectric tensor by linear response in HSE06, polymorph F2, and the hybrid's share of exact exchange
  4.385    0.010    0.185
  0.010    4.330    0.116
  0.185    0.116    3.825
3 / trace = 3 / 12.540 = 0.239
Our DFT code warned that the k-mesh looks too coarse for this response.

On the structure relaxed in r2SCAN+EpsX+D4, polymorph F2 (60 atoms, P1, 29.765 Å³ an atom). The gaps are between the points of a coarse k-mesh, and so are upper limits
method and order              E (eV)         gap (eV)  net moment (μB)  moments (μB)
r2SCAN+EpsX+D4, lowest order  -247071.30914  5.034     2.0              Ce +0.99,+0.99
HSE06+D4, lowest order        -246622.21929  4.114     2.0              Ce +0.99,+0.99

The lowest order's own cell after that relaxation, and its moments over 0.3 μB, polymorph F2
a =  12.2950   0.0080   0.0020  (Å; length 12.295)
b =  -4.4490  12.0811  -0.0186  (Å; length 12.874)
c =  -4.3979  -1.7802  12.0221  (Å; length 12.924)
element  fractional position   moment (μB)
Ce       0.0145 0.8624 0.4937  +0.99
Ce       0.0146 0.0290 0.9938  +0.99

Starting structure, polymorph F3 (state F3-46), as r²SCAN+rVV10 relaxed it
atoms  volume (Å³ an atom)
60     30.234

Our DFT code, linear response in r²SCAN+U, polymorph F3, in a first state, with U in = Ce 4.0 eV, cell repeated 1×1×1
Crystal: 60 atoms, lattice volume = 1814.057 Å³
The response gave no U.

Mean energy of the shell's filled levels (eV), polymorph F3, and the U at which r²SCAN+U meets HSE06: U in + (HSE06 − at U in) / (at U in + 1 − at U in)
element  measured from                       HSE06  at U in  at U in + 1  U (eV)
Ce       the mean of the filled Br p levels  1.175  0.284    -0.247       2.32

Our DFT code, linear response in r²SCAN+U, polymorph F3, in the lowest state of an earlier search, with U in = Ce 2.32 eV, cell repeated 1×1×1
Crystal: 60 atoms, lattice volume = 1814.057 Å³
Ce (atom 48 and its equivalents): n₀ = 1.1546, χ₀ = -0.0620 eV⁻¹, χ = -0.0498 eV⁻¹, U = 3.945 eV
Ce (atom 50 and its equivalents): n₀ = 1.1554, χ₀ = -0.0631 eV⁻¹, χ = -0.0504 eV⁻¹, U = 3.997 eV

Our DFT code, linear response in r²SCAN+U, polymorph F3, in the lowest state of the search below, with U in = Ce 3.97 eV, cell repeated 1×1×1
Crystal: 60 atoms, lattice volume = 1814.057 Å³
Ce (atom 48 and its equivalents): n₀ = 1.1197, χ₀ = -0.0420 eV⁻¹, χ = -0.0367 eV⁻¹, U = 3.458 eV
Ce (atom 50 and its equivalents): n₀ = 1.1202, χ₀ = -0.0427 eV⁻¹, χ = -0.0371 eV⁻¹, U = 3.512 eV

U by element, polymorph F3. The U used comes from the state before the last search, as the mean over that element's sites, and the last column is how far it moves when recalculated in that search's lowest state
element  U used (eV)  from             change (eV)
Ce       3.97         linear response  -0.48

Occupation-matrix control in r²SCAN+U, polymorph F3, Ce with 1 electrons: 11 of 11 starts converged (its two orbital bases give 11 distinct high-spin fillings), and the lowest 10 are listed.
  
start                above lowest (eV an ion)  gap (eV)  moments (μB)
↑ x(x2-3y2), ↓ none  0.0000                    3.46      Ce +0.99,+0.99
↑ yz2, ↓ none        0.0000                    3.46      Ce +0.99,+0.99
↑ y3, ↓ none         0.0000                    3.46      Ce +0.99,+0.99
↑ x3, ↓ none         0.0000                    3.46      Ce +0.99,+0.99
↑ xyz, ↓ none        0.0020                    3.46      Ce +0.99,+0.99
↑ xz2, ↓ none        0.0121                    3.46      Ce +0.99,+0.99
↑ x(y2-z2), ↓ none   0.0125                    3.46      Ce +0.99,+0.99
↑ z(x2-y2), ↓ none   0.0228                    3.46      Ce +0.99,+0.99
↑ y(z2-x2), ↓ none   0.0355                    3.46      Ce +0.99,+0.99
↑ z3, ↓ none         0.1829                    3.19      Ce +0.99,+0.99

The routes to the ground state at that U, polymorph F3. Each is named for its start, which the run is free to leave. The fillings tried have the nominal charge's count of electrons, or one within an electron of it. Where none of them beat the state that the search began with, an element's lowest filling is that state's
route                          E (eV)         gap (eV)  moments (μB)
lowest of all                  -247106.64084  3.464     Ce +0.99,+0.99
each element's lowest filling  -247106.64084  3.464     Ce +0.99,+0.99
Our code's search              -247106.64015  3.464     Ce +0.99,-0.99
U-ramping                      not converged            none

Unlike fillings after relaxation of the cell and atoms in r²SCAN+U+D4, polymorph F3. The spin orders are calculated on filling 2
state      atoms  volume (Å³ an atom)  space group  E (eV)         gap (eV)  moments (μB)
filling 1  60     30.718               P1           -247112.75683  3.447     Ce +0.99,+0.99
filling 2  60     30.731               P1           -247112.757    3.449     Ce +0.99,+0.99

The primitive cell to which the supercells and wavevectors below refer, and its spins, polymorph F3
a =  10.5191  -0.0127   0.0230  (Å; length 10.519)
b =   0.0431  12.2759  -0.0167  (Å; length 12.276)
c =   3.3675   6.0212  14.2778  (Å; length 15.857)
element  fractional position   moment (μB)
Ce       0.2227 0.3189 0.8254  +0.99
Ce       0.8253 0.6608 0.1729  +0.99

Collinear spin orders in r²SCAN+U, polymorph F3, with the occupation matrices held (which in tests changed such energies by up to about a third): the lowest 14 of 19, each against parallel spins in its own supercell (rows of the matrix on the primitive cell)
supercell    spins  above parallel (meV a primitive cell)  gap (eV)
100/010/001  ud     -0.005                                 3.45
101/010/002  uddu   -0.003                                 3.45
100/010/002  uudd   -0.003                                 3.46
200/010/001  uudd   -0.003                                 3.45
100/011/002  uddu   -0.002                                 3.46
100/011/002  uuud   -0.002                                 3.46
100/010/002  uuud   -0.002                                 3.46
101/011/002  uuud   -0.002                                 3.45
101/010/002  uuud   -0.002                                 3.45
110/020/001  uddu   -0.002                                 3.45
100/020/001  uudd   -0.002                                 3.45
101/011/002  uudd   -0.001                                 3.45
100/020/001  uddu   -0.001                                 3.45
101/011/002  uddu   -0.001                                 3.45

The order that is called the lowest from here on, polymorph F3
uu in 100/010/001
It lies 0.005 meV a primitive cell above ud in 100/010/001, and is taken because a near-tie goes to the earlier supercell in a fixed list, and to parallel spins.

Heisenberg fit, E = −Σ J s·s′ over pairs of unit spins within 13.35 Å, polymorph F3: 19 orders, rms energy 0.002 meV, rms miss of an order that is left out 0.001 meV
pair   distance (Å)  pairs a cell  J (meV)  error (meV)
Ce–Ce  8.35–8.35     1             -0.001   0.000
Ce–Ce  8.55–8.55     1             -0.001   0.000
Ce–Ce  10.20–10.20   1             -0.000   0.000
Ce–Ce  10.52–10.52   2             0.000    0.000
Ce–Ce  10.81–10.81   1             -0.000   0.000
Ce–Ce  10.99–10.99   1             0.000    0.000
Ce–Ce  11.30–11.30   1             -0.000   0.000
Ce–Ce  12.28–12.28   2             0.000    0.000

Our DFT code, HSE06, polymorph F3, the lowest order, run in supercell 100/010/001
Crystal: 60 atoms, lattice volume = 1843.852 Å³
Magnetization: 2.0000 μB (260.0000 up, 258.0000 down)
Absolute magnetization: 2.1580 μB (∫|ρ↑−ρ↓|, with the PAW one-centre terms)
E sigma→0 (E₀):  -246606.155417 eV

Our DFT code, HSE06, polymorph F3, a rival (ud in 100/010/001), run in supercell 100/010/001
Crystal: 60 atoms, lattice volume = 1843.852 Å³
Magnetization: 0.0000 μB (259.0000 up, 259.0000 down)
Absolute magnetization: 2.1568 μB (∫|ρ↑−ρ↓|, with the PAW one-centre terms)
E sigma→0 (E₀):  -246606.155418 eV

That rival above the lowest order, polymorph F3. It is the closest among the orders that fit one supercell with the lowest, kept their moments before the hybrid and differ from it in the fitted pairs' alignments. The hybrid's difference is rounded to a hundredth of a meV
functional  meV a primitive cell
r²SCAN+U    -0.005
HSE06       -0.000

No Monte Carlo for polymorph F3, as the fit doesn't determine the couplings: the orders' rms energy is under a tenth of a meV
range of the orders' energies, a spin, over k_B (K): 0.0316

The lowest order after its own relaxation in r²SCAN+U+D4, polymorph F3
state         atoms  volume (Å³ an atom)  space group  E (eV)       gap (eV)  moments (μB)
lowest order  60     30.731               P1           -247112.757  3.449     Ce +0.99,+0.99



Our DFT code, the run with spin–orbit coupling, polymorph F3. Fully relativistic potentials give this energy a zero of its own.
  R²SCAN+U gives a shell that isn't half full too little orbital moment, in an f shell by several times, so its orbital and total
  moments here are unreliable
Magnetization: |M| = 1.9811 μB,  M = (-1.9811, -0.0002, +0.0003) μB
E sigma→0 (E₀):  -246662.153124 eV
--- Hubbard shell moments (per corrected site; Tr N in electrons; μ in μ_B) ---
  shell 0 (Ce): Tr N=1.1163  μ_S=(-0.9971, +0.0002, +0.0000)  μ_L=(+0.2029, +0.0060, -0.0024)  μ=(-0.7942, +0.0061, -0.0024)
  shell 1 (Ce): Tr N=1.1169  μ_S=(-0.9980, -0.0002, +0.0003)  μ_L=(+0.2026, +0.0012, -0.0043)  μ=(-0.7954, +0.0010, -0.0039)

Our DFT code, high-frequency dielectric tensor by linear response in HSE06, polymorph F3, and the hybrid's share of exact exchange
  4.084    0.038   -0.067
  0.038    4.074    0.022
 -0.067    0.022    4.113
3 / trace = 3 / 12.271 = 0.244
Our DFT code warned that the k-mesh looks too coarse for this response.

On the structure relaxed in r2SCAN+EpsX+D4, polymorph F3 (60 atoms, P1, 30.414 Å³ an atom). The gaps are between the points of a coarse k-mesh, and so are upper limits
method and order              E (eV)         gap (eV)  net moment (μB)  moments (μB)
r2SCAN+EpsX+D4, lowest order  -247070.08338  5.229     2.0              Ce +0.99,+0.99
HSE06+D4, lowest order        -246621.66206  4.274     2.0              Ce +0.99,+0.99

The lowest order's own cell after that relaxation, and its moments over 0.3 μB, polymorph F3
a =  10.4910  -0.0044   0.0215  (Å; length 10.491)
b =   0.0526  12.2191  -0.0127  (Å; length 12.219)
c =   3.3613   6.0006  14.2358  (Å; length 15.810)
element  fractional position   moment (μB)
Ce       0.2216 0.3191 0.8250  +0.99
Ce       0.8259 0.6603 0.1732  +0.99

Starting structure, polymorph S445 (a further ordering), as r²SCAN+rVV10 relaxed it
atoms  volume (Å³ an atom)
60     30.530

Our DFT code, linear response in r²SCAN+U, polymorph S445, in a first state, with U in = Ce 4.0 eV, cell repeated 1×1×1
Crystal: 60 atoms, lattice volume = 1831.815 Å³
Ce (atom 52 and its equivalents): n₀ = 1.1203, χ₀ = -0.0419 eV⁻¹, χ = -0.0366 eV⁻¹, U = 3.462 eV
Ce (atom 53 and its equivalents): n₀ = 1.1240, χ₀ = -0.0444 eV⁻¹, χ = -0.0383 eV⁻¹, U = 3.571 eV

Our DFT code, linear response in r²SCAN+U, polymorph S445, in the lowest state of the search below, with U in = Ce 3.52 eV, cell repeated 1×1×1
Crystal: 60 atoms, lattice volume = 1831.815 Å³
Ce (atom 52 and its equivalents): n₀ = 1.1295, χ₀ = -0.0470 eV⁻¹, χ = -0.0402 eV⁻¹, U = 3.612 eV
Ce (atom 53 and its equivalents): n₀ = 1.1335, χ₀ = -0.0497 eV⁻¹, χ = -0.0420 eV⁻¹, U = 3.714 eV

U by element, polymorph S445. The U used comes from the state before the last search, as the mean over that element's sites, and the last column is how far it moves when recalculated in that search's lowest state
element  U used (eV)  from             change (eV)
Ce       3.52         linear response  0.14

Occupation-matrix control in r²SCAN+U, polymorph S445, Ce with 1 electrons: 11 of 11 starts converged (its two orbital bases give 11 distinct high-spin fillings), and the lowest 10 are listed.
  
start                above lowest (eV an ion)  gap (eV)  moments (μB)
↑ yz2, ↓ none        0.0000                    3.21      Ce +0.99,+0.99
↑ xz2, ↓ none        0.0123                    3.21      Ce +0.99,+0.99
↑ x(y2-z2), ↓ none   0.0134                    3.21      Ce +0.99,+0.99
↑ y(z2-x2), ↓ none   0.0261                    3.21      Ce +0.99,+0.99
↑ z(x2-y2), ↓ none   0.0306                    3.18      Ce +0.99,+0.99
↑ xyz, ↓ none        0.0348                    3.21      Ce +0.99,+0.99
↑ z3, ↓ none         0.1700                    2.94      Ce +0.99,+0.99
↑ x3, ↓ none         0.1793                    2.90      Ce +0.99,+0.98
↑ x(x2-3y2), ↓ none  0.1891                    2.89      Ce +0.99,+0.98
↑ y3, ↓ none         0.1897                    2.86      Ce +0.99,+0.98

The routes to the ground state at that U, polymorph S445. Each is named for its start, which the run is free to leave. The fillings tried have the nominal charge's count of electrons, or one within an electron of it. Where none of them beat the state that the search began with, an element's lowest filling is that state's
route                          E (eV)         gap (eV)  moments (μB)
lowest of all                  -247106.75746  3.214     Ce +0.99,-0.99
each element's lowest filling  -247106.75542  3.214     Ce +0.99,+0.99
Our code's search              -247106.75746  3.214     Ce +0.99,-0.99
U-ramping                      not converged            none

Unlike fillings after relaxation of the cell and atoms in r²SCAN+U+D4, polymorph S445. The spin orders are calculated on filling 2
state      atoms  volume (Å³ an atom)  space group  E (eV)         gap (eV)  moments (μB)
filling 1  60     31.048               P1           -247112.79613  3.168     Ce +0.99,+0.99
filling 2  60     31.05                P1           -247112.79628  3.17      Ce +0.99,+0.99

The primitive cell to which the supercells and wavevectors below refer, and its spins, polymorph S445
a =  10.3216   0.0297  -0.0342  (Å; length 10.322)
b =  -0.8944  12.9675   0.0072  (Å; length 12.998)
c =  -3.6800  -6.6758  13.9261  (Å; length 15.876)
element  fractional position   moment (μB)
Ce       0.9326 0.8568 0.0336  +0.99
Ce       0.9170 0.1620 0.6142  +0.99

Collinear spin orders in r²SCAN+U, polymorph S445, with the occupation matrices held (which in tests changed such energies by up to about a third): the lowest 14 of 19, each against parallel spins in its own supercell (rows of the matrix on the primitive cell)
supercell    spins  above parallel (meV a primitive cell)  gap (eV)
200/010/001  uddu   -0.005                                 3.17
101/010/002  uudd   -0.004                                 3.17
100/010/002  uudd   -0.004                                 3.17
100/010/001  ud     -0.004                                 3.17
110/020/001  uudd   -0.004                                 3.17
101/010/002  uuud   -0.003                                 3.17
100/020/001  uudd   -0.003                                 3.17
101/011/002  uuud   -0.003                                 3.17
100/010/002  uuud   -0.003                                 3.17
101/011/002  uddu   -0.003                                 3.17
100/011/002  uuud   -0.003                                 3.17
100/011/002  uddu   -0.003                                 3.17
101/011/002  uudd   0.001                                  3.17
110/020/001  uddu   0.001                                  3.17

The order that is called the lowest from here on, polymorph S445
uu in 100/010/001
It lies 0.005 meV a primitive cell above uddu in 200/010/001, and is taken because a near-tie goes to the earlier supercell in a fixed list, and to parallel spins.

Heisenberg fit, E = −Σ J s·s′ over pairs of unit spins within 13.58 Å, polymorph S445: 19 orders, rms energy 0.003 meV, rms miss of an order that is left out 0.001 meV
pair   distance (Å)  pairs a cell  J (meV)  error (meV)
Ce–Ce  8.49–8.49     1             -0.000   0.000
Ce–Ce  8.76–8.76     1             -0.000   0.000
Ce–Ce  9.00–9.00     1             -0.002   0.000
Ce–Ce  10.32–10.32   2             0.000    0.000
Ce–Ce  11.18–11.18   1             0.000    0.000
Ce–Ce  11.91–11.91   1             0.000    0.000
Ce–Ce  12.80–12.80   1             0.000    0.000
Ce–Ce  13.00–13.00   2             0.000    0.000

Our DFT code, HSE06, polymorph S445, the lowest order, run in supercell 100/010/001
Crystal: 60 atoms, lattice volume = 1862.992 Å³
Magnetization: 2.0000 μB (260.0000 up, 258.0000 down)
Absolute magnetization: 2.1586 μB (∫|ρ↑−ρ↓|, with the PAW one-centre terms)
E sigma→0 (E₀):  -246606.281237 eV

Our DFT code, HSE06, polymorph S445, a rival (ud in 100/010/001), run in supercell 100/010/001
Crystal: 60 atoms, lattice volume = 1862.992 Å³
Magnetization: 0.0000 μB (259.0000 up, 259.0000 down)
Absolute magnetization: 2.1576 μB (∫|ρ↑−ρ↓|, with the PAW one-centre terms)
E sigma→0 (E₀):  -246606.281240 eV

That rival above the lowest order, polymorph S445. It is the closest among the orders that fit one supercell with the lowest, kept their moments before the hybrid and differ from it in the fitted pairs' alignments. The hybrid's difference is rounded to a hundredth of a meV
functional  meV a primitive cell
r²SCAN+U    -0.004
HSE06       -0.000
other orders that lie below that rival in r²SCAN+U and weren't run in HSE06: 3, the nearest within 0.004 meV of the lowest

No Monte Carlo for polymorph S445, as the fit doesn't determine the couplings: the orders' rms energy is under a tenth of a meV
range of the orders' energies, a spin, over k_B (K): 0.0372

The lowest order after its own relaxation in r²SCAN+U+D4, polymorph S445
state         atoms  volume (Å³ an atom)  space group  E (eV)         gap (eV)  moments (μB)
lowest order  60     31.05                P1           -247112.79628  3.17      Ce +0.99,+0.99



Our DFT code, the run with spin–orbit coupling, polymorph S445. Fully relativistic potentials give this energy a zero of its own.
  R²SCAN+U gives a shell that isn't half full too little orbital moment, in an f shell by several times, so its orbital and total
  moments here are unreliable
Magnetization: |M| = 1.9812 μB,  M = (+1.9812, +0.0000, +0.0000) μB
E sigma→0 (E₀):  -246662.234586 eV
--- Hubbard shell moments (per corrected site; Tr N in electrons; μ in μ_B) ---
  shell 0 (Ce): Tr N=1.1265  μ_S=(+0.9968, +0.0000, -0.0002)  μ_L=(-0.2079, +0.0064, -0.0032)  μ=(+0.7890, +0.0064, -0.0033)
  shell 1 (Ce): Tr N=1.1298  μ_S=(+1.0002, +0.0002, +0.0001)  μ_L=(-0.2012, +0.0018, -0.0021)  μ=(+0.7990, +0.0019, -0.0019)

Our DFT code, high-frequency dielectric tensor by linear response in HSE06, polymorph S445, and the hybrid's share of exact exchange
  4.116   -0.059    0.081
 -0.059    3.915    0.000
  0.082    0.000    4.043
3 / trace = 3 / 12.074 = 0.248
Our DFT code warned that the k-mesh looks too coarse for this response.

On the structure relaxed in r2SCAN+EpsX+D4, polymorph S445 (60 atoms, P1, 30.694 Å³ an atom). The gaps are between the points of a coarse k-mesh, and so are upper limits
method and order              E (eV)         gap (eV)  net moment (μB)  moments (μB)
r2SCAN+EpsX+D4, lowest order  -247069.42287  5.054     2.0              Ce +0.99,+0.99
HSE06+D4, lowest order        -246621.73376  4.059     2.0              Ce +0.99,+0.99

The lowest order's own cell after that relaxation, and its moments over 0.3 μB, polymorph S445
a =  10.2875   0.0231  -0.0282  (Å; length 10.288)
b =  -0.8996  12.9144   0.0091  (Å; length 12.946)
c =  -3.6558  -6.6433  13.8665  (Å; length 15.804)
element  fractional position   moment (μB)
Ce       0.9326 0.8571 0.0336  +0.99
Ce       0.9174 0.1626 0.6145  +0.99

Starting structure, polymorph S335, from a relaxation in r²SCAN+rVV10 that didn't meet its tolerances
atoms  volume (Å³ an atom)
60     31.063

Our DFT code, linear response in r²SCAN+U, polymorph S335, in a first state, with U in = Ce 4.0 eV, cell repeated 1×1×1
Crystal: 60 atoms, lattice volume = 1863.776 Å³
Ce (atom 52 and its equivalents): n₀ = 1.1162, χ₀ = -0.0412 eV⁻¹, χ = -0.0361 eV⁻¹, U = 3.463 eV
Ce (atom 53 and its equivalents): n₀ = 1.1158, χ₀ = -0.0412 eV⁻¹, χ = -0.0361 eV⁻¹, U = 3.467 eV

Our DFT code, linear response in r²SCAN+U, polymorph S335, in the lowest state of the search below, with U in = Ce 3.46 eV, cell repeated 1×1×1
Crystal: 60 atoms, lattice volume = 1863.776 Å³
Ce (atom 52 and its equivalents): n₀ = 1.1263, χ₀ = -0.0468 eV⁻¹, χ = -0.0400 eV⁻¹, U = 3.629 eV
Ce (atom 53 and its equivalents): n₀ = 1.1260, χ₀ = -0.0468 eV⁻¹, χ = -0.0400 eV⁻¹, U = 3.634 eV

U by element, polymorph S335. The U used comes from the state before the last search, as the mean over that element's sites, and the last column is how far it moves when recalculated in that search's lowest state
element  U used (eV)  from             change (eV)
Ce       3.46         linear response  0.17

Occupation-matrix control in r²SCAN+U, polymorph S335, Ce with 1 electrons: 11 of 11 starts converged (its two orbital bases give 11 distinct high-spin fillings), and the lowest 10 are listed. Heights are counted from the state that the search began with, which lies below them all.
  
start                above lowest (eV an ion)  gap (eV)  moments (μB)
↑ x(y2-z2), ↓ none   0.0060                    3.21      Ce +0.99,+0.99
↑ xz2, ↓ none        0.0088                    3.21      Ce -0.99,+0.99
↑ yz2, ↓ none        0.0164                    3.20      Ce +0.99,-0.99
↑ y(z2-x2), ↓ none   0.0248                    3.18      Ce +0.99,+0.99
↑ z(x2-y2), ↓ none   0.0291                    3.18      Ce +0.99,+0.99
↑ x(x2-3y2), ↓ none  0.0320                    3.17      Ce -0.99,+0.99
↑ xyz, ↓ none        0.0600                    3.16      Ce +0.99,+0.99
↑ z3, ↓ none         0.1584                    2.93      Ce +0.99,+0.99
↑ x3, ↓ none         0.1625                    2.94      Ce +0.99,+0.99
↑ y3, ↓ none         0.1633                    2.93      Ce +0.99,+0.99

The routes to the ground state at that U, polymorph S335. Each is named for its start, which the run is free to leave. The fillings tried have the nominal charge's count of electrons, or one within an electron of it. Where none of them beat the state that the search began with, an element's lowest filling is that state's
route                          E (eV)         gap (eV)  moments (μB)
lowest of all                  -247106.92203  3.218     Ce +0.99,-0.99
each element's lowest filling  -247106.92194  3.211     Ce +0.99,+0.99
Our code's search              -247106.92203  3.218     Ce +0.99,-0.99
U-ramping                      not converged            none

Unlike fillings after relaxation of the cell and atoms in r²SCAN+U+D4, polymorph S335. The spin orders are calculated on filling 1
state      atoms  volume (Å³ an atom)  space group  E (eV)         gap (eV)  moments (μB)
filling 1  60     31.47                P1           -247112.90296  3.173     Ce +0.99,+0.99
filling 2  60     31.472               P1           -247112.90213  3.171     Ce +0.99,+0.99

The primitive cell to which the supercells and wavevectors below refer, and its spins, polymorph S335
a =  10.3878   0.0049  -0.0017  (Å; length 10.388)
b =  -3.8309  13.6544   0.0022  (Å; length 14.182)
c =  -2.4769  -5.6357  13.3104  (Å; length 14.665)
element  fractional position   moment (μB)
Ce       0.0999 0.6171 0.1167  +0.99
Ce       0.6447 0.6384 0.1389  +0.99

Collinear spin orders in r²SCAN+U, polymorph S335, with the occupation matrices held (which in tests changed such energies by up to about a third): the lowest 9 of 9, each against parallel spins in its own supercell (rows of the matrix on the primitive cell)
supercell    spins  above parallel (meV a primitive cell)  gap (eV)
100/011/002  uddu   -0.075                                 3.19
100/010/001  ud     -0.075                                 3.19
101/010/002  uddu   -0.060                                 3.18
101/011/002  uddu   -0.058                                 3.18
100/010/002  uuud   -0.039                                 3.18
101/010/002  uuud   -0.038                                 3.18
101/011/002  uudd   -0.016                                 3.18
101/010/002  uudd   -0.016                                 3.18
100/011/002  uudd   -0.000                                 3.18

The order that is called the lowest from here on, polymorph S335
ud in 100/010/001
It lies 0.000 meV a primitive cell above uddu in 100/011/002, and is taken because a near-tie goes to the earlier supercell in a fixed list, and to parallel spins.

Heisenberg fit, E = −Σ J s·s′ over pairs of unit spins within 13.55 Å, polymorph S335: 9 orders, rms energy 0.049 meV, rms miss of an order that is left out 0.001 meV
pair   distance (Å)  pairs a cell  J (meV)  error (meV)
Ce–Ce  4.88–4.88     1             -0.008   0.000
Ce–Ce  5.53–5.53     1             -0.030   0.000
Ce–Ce  10.39–10.39   2             -0.000   0.000
Ce–Ce  13.53–13.53   1             0.000    0.000

Our DFT code, HSE06, polymorph S335, the lowest order, run in supercell 100/011/002
Crystal: 120 atoms, lattice volume = 3776.450 Å³
Magnetization: 0.0000 μB (518.0000 up, 518.0000 down)
Absolute magnetization: 4.2825 μB (∫|ρ↑−ρ↓|, with the PAW one-centre terms)
E sigma→0 (E₀):  -493213.051122 eV

Our DFT code, HSE06, polymorph S335, a rival (uddu in 100/011/002), run in supercell 100/011/002
Crystal: 120 atoms, lattice volume = 3776.450 Å³
Magnetization: 0.0000 μB (518.0000 up, 518.0000 down)
Absolute magnetization: 4.2825 μB (∫|ρ↑−ρ↓|, with the PAW one-centre terms)
E sigma→0 (E₀):  -493213.051122 eV

That rival above the lowest order, polymorph S335. It is the closest among the orders that fit one supercell with the lowest, kept their moments before the hybrid and differ from it in the fitted pairs' alignments. The hybrid's difference is rounded to a hundredth of a meV
functional  meV a primitive cell
r²SCAN+U    -0.000
HSE06       -0.000

No Monte Carlo for polymorph S335, as the fit doesn't determine the couplings: the orders' rms energy is under a tenth of a meV
range of the orders' energies, a spin, over k_B (K): 0.436

The lowest order after its own relaxation in r²SCAN+U+D4, polymorph S335
state         atoms  volume (Å³ an atom)  space group  E (eV)         gap (eV)  moments (μB)
lowest order  60     31.47                P1           -247112.90302  3.186     Ce +0.99,-0.99



Our DFT code, the run with spin–orbit coupling, polymorph S335. Fully relativistic potentials give this energy a zero of its own.
  R²SCAN+U gives a shell that isn't half full too little orbital moment, in an f shell by several times, so its orbital and total
  moments here are unreliable
Magnetization: |M| = 0.0004 μB,  M = (-0.0001, -0.0003, +0.0002) μB
E sigma→0 (E₀):  -246662.330110 eV
--- Hubbard shell moments (per corrected site; Tr N in electrons; μ in μ_B) ---
  shell 0 (Ce): Tr N=1.1233  μ_S=(-0.9970, -0.0001, +0.0001)  μ_L=(+0.2067, -0.0014, -0.0013)  μ=(-0.7903, -0.0015, -0.0012)
  shell 1 (Ce): Tr N=1.1235  μ_S=(+0.9969, -0.0001, +0.0002)  μ_L=(-0.2029, +0.0015, +0.0012)  μ=(+0.7940, +0.0014, +0.0014)

Our DFT code, high-frequency dielectric tensor by linear response in HSE06, polymorph S335, and the hybrid's share of exact exchange
  3.967   -0.060   -0.044
 -0.060    4.009   -0.100
 -0.044   -0.100    3.986
3 / trace = 3 / 11.962 = 0.251
Our DFT code warned that the k-mesh looks too coarse for this response.

On the structure relaxed in r2SCAN+EpsX+D4, polymorph S335 (60 atoms, P1, 31.133 Å³ an atom). The gaps are between the points of a coarse k-mesh, and so are upper limits
method and order                E (eV)         gap (eV)  net moment (μB)  moments (μB)
r2SCAN+EpsX+D4, lowest order    -247068.89971  5.202     0.0              Ce +0.99,-0.99
r2SCAN+EpsX+D4, parallel spins  -247068.89963  5.175     2.0              Ce +0.99,+0.99
HSE06+D4, lowest order          -246621.6508   4.168     0.0              Ce +0.99,-0.99

The lowest order's own cell after that relaxation, and its moments over 0.3 μB, polymorph S335
a =  10.3454  -0.0026  -0.0092  (Å; length 10.345)
b =  -3.8250  13.6180  -0.0043  (Å; length 14.145)
c =  -2.4724  -5.6268  13.2653  (Å; length 14.620)
element  fractional position   moment (μB)
Ce       0.0996 0.6172 0.1167  +0.99
Ce       0.6445 0.6381 0.1387  -0.99

Starting structure, polymorph S375, from a relaxation in r²SCAN+rVV10 that didn't meet its tolerances
atoms  volume (Å³ an atom)
60     29.820

Our DFT code, linear response in r²SCAN+U, polymorph S375, in a first state, with U in = Ce 4.0 eV, cell repeated 1×1×1
Crystal: 60 atoms, lattice volume = 1789.175 Å³
The response gave no U.

Mean energy of the shell's filled levels (eV), polymorph S375, and the U at which r²SCAN+U meets HSE06: U in + (HSE06 − at U in) / (at U in + 1 − at U in)
element  measured from                       HSE06  at U in  at U in + 1  U (eV)
Ce       the mean of the filled Br p levels  1.263  0.361    -0.162       2.28

Our DFT code, linear response in r²SCAN+U, polymorph S375, in the lowest state of an earlier search, with U in = Ce 2.28 eV, cell repeated 1×1×1
Crystal: 60 atoms, lattice volume = 1789.175 Å³
Ce (atom 52 and its equivalents): n₀ = 1.1576, χ₀ = -0.0617 eV⁻¹, χ = -0.0497 eV⁻¹, U = 3.910 eV
Ce (atom 53 and its equivalents): n₀ = 1.1629, χ₀ = -0.0647 eV⁻¹, χ = -0.0514 eV⁻¹, U = 4.004 eV

Our DFT code, linear response in r²SCAN+U, polymorph S375, in the lowest state of the search below, with U in = Ce 3.96 eV, cell repeated 1×1×1
Crystal: 60 atoms, lattice volume = 1789.175 Å³
Ce (atom 52 and its equivalents): n₀ = 1.1222, χ₀ = -0.0419 eV⁻¹, χ = -0.0366 eV⁻¹, U = 3.420 eV
Ce (atom 53 and its equivalents): n₀ = 1.1263, χ₀ = -0.0439 eV⁻¹, χ = -0.0380 eV⁻¹, U = 3.528 eV

U by element, polymorph S375. The U used comes from the state before the last search, as the mean over that element's sites, and the last column is how far it moves when recalculated in that search's lowest state
element  U used (eV)  from             change (eV)
Ce       3.96         linear response  -0.49

Occupation-matrix control in r²SCAN+U, polymorph S375, Ce with 1 electrons: 11 of 11 starts converged (its two orbital bases give 11 distinct high-spin fillings), and the lowest 10 are listed.
  
start                above lowest (eV an ion)  gap (eV)  moments (μB)
↑ yz2, ↓ none        0.0000                    3.57      Ce +0.99,+0.99
↑ x3, ↓ none         0.0000                    3.57      Ce +0.99,+0.99
↑ xz2, ↓ none        0.0082                    3.56      Ce +0.99,+0.99
↑ x(y2-z2), ↓ none   0.0087                    3.57      Ce +0.99,+0.99
↑ y(z2-x2), ↓ none   0.0303                    3.55      Ce +0.99,+0.99
↑ xyz, ↓ none        0.0333                    3.56      Ce +0.99,+0.99
↑ z(x2-y2), ↓ none   0.0334                    3.55      Ce +0.99,+0.99
↑ z3, ↓ none         0.1737                    3.30      Ce +0.99,+0.99
↑ x(x2-3y2), ↓ none  0.1862                    3.32      Ce +0.99,+0.99
↑ y3, ↓ none         0.1911                    3.27      Ce +0.99,+0.99

The routes to the ground state at that U, polymorph S375. Each is named for its start, which the run is free to leave. The fillings tried have the nominal charge's count of electrons, or one within an electron of it. Where none of them beat the state that the search began with, an element's lowest filling is that state's
route                          E (eV)         gap (eV)  moments (μB)
lowest of all                  -247106.40706  3.571     Ce +0.99,+0.99
each element's lowest filling  -247106.40704  3.572     Ce +0.99,+0.99
Our code's search              -247106.40706  3.571     Ce +0.99,+0.99
U-ramping                      not converged            none

Unlike fillings after relaxation of the cell and atoms in r²SCAN+U+D4, polymorph S375. The spin orders are calculated on filling 2
state      atoms  volume (Å³ an atom)  space group  E (eV)         gap (eV)  moments (μB)
filling 1  60     30.771               P1           -247112.75616  3.458     Ce +0.99,+0.99
filling 2  60     30.77                P1           -247112.75618  3.458     Ce +0.99,+0.99

The primitive cell to which the supercells and wavevectors below refer, and its spins, polymorph S375
a =  10.5905  -0.0114   0.0268  (Å; length 10.591)
b =   0.0938  12.2035   0.0003  (Å; length 12.204)
c =   3.4461   5.8886  14.2936  (Å; length 15.839)
element  fractional position   moment (μB)
Ce       0.8922 0.6583 0.4978  +0.99
Ce       0.1617 0.3314 0.5135  +0.99

Collinear spin orders in r²SCAN+U, polymorph S375, with the occupation matrices held (which in tests changed such energies by up to about a third): the lowest 11 of 11, each against parallel spins in its own supercell (rows of the matrix on the primitive cell)
supercell    spins  above parallel (meV a primitive cell)  gap (eV)
100/011/002  uudd   -0.003                                 3.47
101/011/002  uddu   -0.002                                 3.46
101/010/002  uddu   0.000                                  3.46
100/010/002  uuud   0.008                                  3.46
100/011/002  uuud   0.008                                  3.47
101/010/002  uuud   0.009                                  3.46
101/011/002  uuud   0.009                                  3.46
101/010/002  uudd   0.016                                  3.46
100/010/001  ud     0.017                                  3.46
100/011/002  uddu   0.020                                  3.47
101/011/002  uudd   0.022                                  3.46

The order that is called the lowest from here on, polymorph S375
uu in 100/010/001
It lies 0.003 meV a primitive cell above uudd in 100/011/002, and is taken because a near-tie goes to the earlier supercell in a fixed list, and to parallel spins.
